# The filling of voids for S3: RbMgAuBr4

Its self-consistent runs, the preliminary ones and those for corrections included. Energies and band edges depend on the cutoff and k-points, and different programs and functionals share no zero
| Program | Functional | Cutoff (eV) | Cell | Å³/atom | k-points | Energy (eV) | Pressure (GPa) | Largest force (eV/Å) |
| --- | --- | --- | --- | --- | --- | --- | --- | --- |
| VASP | r2scan+rvv10 (spin) | 500 | Rb4Mg4Au4Br16 | 29.873 | 6 | −523.29466 |  | 0.0210 |
| VASP | r2scan+rvv10 | 600 | Rb4Mg4Au4Br16 | 29.844 | 4 | −523.32201 | −0.041 | 0.0055 |
| VASP | r2scan+rvv10 (spin) | 500 | Rb4Mg4Au4Br16H1 | 34.837 | 6 | −522.49245 |  | 4.2644 |
| VASP | r2scan+rvv10 | 600 | Rb4Mg4Au4Br16H1 | 29.226 | 7 | −525.45829 | −0.001 | 0.0234 |
| VASP | r2scan+rvv10 | 600 | Rb4Mg4Au4Br16H1 | 29.236 | 7 | −525.49300 | −0.012 | 0.0281 |
| VASP | r2scan+rvv10 (spin) | 500 | Rb4Mg4Au4Br16H1 | 35.064 | 4 | −522.77322 |  | 1.1962 |
| VASP | r2scan+rvv10 | 600 | Rb4Mg4Au4Br16H1 | 29.110 | 7 | −525.49035 | 0.046 | 0.2153 |
| VASP | r2scan+rvv10 | 600 | Rb4Mg4Au4Br16H1 | 29.168 | 7 | −525.75222 | −0.013 | 0.0316 |
| VASP | r2scan+rvv10 | 600 | Rb4Mg4Au4Br16H1 | 29.133 | 8 | −525.75685 | 0.011 | 0.0077 |
| VASP | r2scan+rvv10 (spin) | 500 | Rb4Mg4Au4Br16H1 | 29.133 | 6 | −525.83145 |  | 0.0704 |
| VASP | r2scan+rvv10 (spin) | 600 | Rb4Mg4Au4Br16H1 | 29.149 | 10 | −525.86644 | 0.001 | 0.0126 |
| VASP | r2scan+rvv10 (spin) | 600 | Rb4Mg4Au4Br16H1 | 29.149 | 20 | −525.86654 | 0.013 | 0.0123 |
| VASP | r2scan+rvv10 | 500 | Rb4Mg4Au4Br16H1 | 29.149 | 8 | −525.72303 |  | 0.0636 |
| VASP | r2scan+rvv10 (spin) | 500 | Rb4Mg4Au4Br16H1 | 29.149 | 8 | −525.83515 |  | 0.0167 |
| VASP | r2scan+rvv10 (spin) | 600 | Rb4Mg4Au4Br16H1 | 29.149 | 16 | −525.86650 | 0.013 | 0.0127 |
| VASP | r2scan+rvv10 | 600 | Rb4Mg4Au4Br16H1 | 29.181 | 10 | −525.75475 | −0.028 | 0.0029 |
| VASP | r2scan+rvv10 | 600 | Rb4Mg4Au4Br16H1 | 29.131 | 16 | −525.75488 | 0.013 | 0.0038 |
| VASP | r2scan+rvv10 | 600 | Rb4Mg4Au4Br16H1 | 29.131 | 31 | −525.75442 | −0.005 | 0.0037 |
| VASP | r2scan+rvv10 (spin) | 500 | Mg1Br2 | 27.920 | 12 | −35.28991 |  | 0.0003 |
| VASP | r2scan+rvv10 | 600 | Mg1Br2 | 26.528 | 9 | −35.29247 | −0.004 | 0.0008 |
| VASP | r2scan+rvv10 | 600 | Mg1Br2 | 26.528 | 38 | −35.30372 | −0.064 | 0.0058 |
| VASP | r2scan+rvv10 (spin) | 500 | Rb2Au2Br6 | 33.890 | 7 | −218.52899 |  | 0.2036 |
| VASP | r2scan+rvv10 | 600 | Rb2Au2Br6 | 32.988 | 7 | −218.57887 | 0.018 | 0.0182 |
| VASP | r2scan+rvv10 | 600 | Rb2Au2Br6 | 32.988 | 24 | −218.62034 | −0.009 | 0.0814 |
| VASP | r2scan+rvv10 | 600 | Rb2Au2Br6 | 32.988 | 21 | −218.62094 | −0.020 | 0.0829 |
| VASP | r2scan+rvv10 (spin) | 500 | Rb2Mg2Br6 | 31.583 | 6 | −136.67367 |  | 0.0169 |
| VASP | r2scan+rvv10 | 600 | Rb2Mg2Br6 | 30.385 | 6 | −136.70178 | 0.034 | 0.0016 |
| VASP | r2scan+rvv10 | 600 | Rb2Mg2Br6 | 30.385 | 12 | −136.70387 | 0.042 | 0.0014 |
| VASP | r2scan+rvv10 (spin) | 600 | Rb4Mg4Au4Br16H1 | 29.149 | 16 | −525.86650 | 0.014 | 0.0130 |
